# Powder patterns and thermal motion: Fr3Pd5, polymorph S13

DFT here is VASP in r²SCAN+rVV10.

Fr3Pd5 is treated as an alloy, with no charges.

Conventional cell of polymorph S13 at 300 K, from DFT's static cell and PET-MAD's expansion by zero-point and thermal motion together
| Space group | a (Å) | b | c | α (°) | β | γ |
| --- | --- | --- | --- | --- | --- | --- |
| P-1 | 4.576 | 10.866 | 13.112 | 64.5 | 80.9 | 79.0 |

Its highest X-ray peaks from 2θ = 3.1° to 70°, simulated for a wavelength of 1.5406 Å and lines 0.12° wide, each given by the reflection that adds the most at its top
| h k l | d (Å) | 2θ (°) | Peak's height (highest = 100) |
| --- | --- | --- | --- |
| 0 1 1 | 9.722 | 9.09 | 100 |
| 0 2 −1 | 3.953 | 22.47 | 25 |
| 0 0 3 | 3.931 | 22.60 | 29 |
| 0 3 3 | 3.241 | 27.50 | 56 |
| 2 1 1 | 2.287 | 39.36 | 26 |
| 1 2 −3 | 2.251 | 40.02 | 22 |

Mean square displacements in S13 at 300 K, in PET-MAD (Å²)
| Pd | Fr |
| --- | --- |
| 0.0136 | 0.0211 |

Limits and warnings
Texture, absorption, anomalous scattering and diffuse scattering are left out.
The peaks' angles have no error bar, since PET-MAD's relaxed structure is too far from DFT's for their lines to be compared.
For these phonons DFT's structure of S13 was relaxed afresh in PET-MAD, which changed it by 6.1% in volume and up to 0.94 Å in an atom's place. Only the thermal motion and expansion come from the result, which can differ from the search's structure too.
As relaxed in the potential, S13 has only the symmetry P1 within the tolerance used, so tensors' entries that DFT's P-1 forbids, and small differences between its equal sites, shouldn't be trusted. This potential isn't exactly invariant under rotation, so that need not be a real distortion.
For Fr in S13 47% of the rms force isn't harmonic at 300 K, so that element's motion is rough from there.
No neutron scattering length is tabulated for Fr in pymatgen, so there is no neutron pattern.

Potential
The potential here is PET-MAD (pet-mad-s v1.6.0), an open one that learned r²SCAN and covers these elements. It has no spin–orbit coupling, and no bar covers that. Fr is given a mass of 223.02, and the heat and damage of radioactive decay are left out.


Relaxed in PET-MAD, S13 has the same structure as S116, with no atom over 0.03 Å from its counterpart. So the thermal motion and
  expansion here are that one structure's, and can't tell those polymorphs apart.